# Phonons of S111 in DFT: LiSn2Pd2Cl9

Calculated with VASP (r²SCAN+rVV10) and phonopy.

## The displacements

| Run | Atom | Displacement (Å) | Energy above the undisplaced cell (meV) | Restoring force over displacement (eV/Å²) | Electronic steps |
| --- | --- | --- | --- | --- | --- |
| 1 | Li 1 | 0.0132 0.0092 −0.0119 | 0.60 | 2.945 | 11 |
| 2 | Li 1 | 0.0150 −0.0000 0.0133 | 0.33 | 1.143 | 13 |
| 3 | Cl 4 | 0.0132 0.0092 −0.0119 | 0.96 | 4.423 | 13 |
| 4 | Cl 4 | 0.0150 −0.0000 0.0133 | 0.87 | 4.062 | 13 |
| 5 | Cl 7 | 0.0150 −0.0000 0.0133 | 0.68 | 3.065 | 13 |
| 6 | Cl 7 | 0.0000 −0.0200 0.0000 | 2.08 | 10.471 | 13 |
| 7 | Cl 7 | 0.0132 0.0092 −0.0119 | 0.87 | 3.852 | 13 |
| 8 | Cl 10 | 0.0150 −0.0000 0.0133 | 1.80 | 9.055 | 11 |
| 9 | Cl 10 | 0.0000 −0.0200 0.0000 | 0.82 | 3.877 | 13 |
| 10 | Cl 10 | 0.0132 0.0092 −0.0119 | 0.88 | 4.197 | 13 |
| 11 | Cl 16 | 0.0150 −0.0000 0.0133 | 1.54 | 7.320 | 13 |
| 12 | Cl 16 | 0.0000 −0.0200 0.0000 | 0.74 | 3.550 | 13 |
| 13 | Cl 16 | 0.0132 0.0092 −0.0119 | 0.95 | 3.936 | 13 |
| 14 | Cl 19 | 0.0150 −0.0000 0.0133 | 0.51 | 1.832 | 13 |
| 15 | Cl 19 | 0.0000 −0.0200 0.0000 | 2.22 | 9.930 | 13 |
| 16 | Cl 19 | 0.0132 0.0092 −0.0119 | 0.93 | 5.230 | 13 |
| 17 | Pd 31 | 0.0150 −0.0000 0.0133 | 2.86 | 14.608 | 13 |
| 18 | Pd 31 | 0.0000 −0.0200 0.0000 | 3.94 | 19.437 | 13 |
| 19 | Pd 31 | 0.0132 0.0092 −0.0119 | 2.39 | 11.353 | 13 |
| 20 | Sn 37 | 0.0150 −0.0000 0.0133 | 0.67 | 3.253 | 13 |
| 21 | Sn 37 | 0.0000 −0.0200 0.0000 | 0.90 | 4.321 | 13 |
| 22 | Sn 37 | 0.0132 0.0092 −0.0119 | 0.66 | 3.183 | 13 |
| 23 | Li 1 | −0.0132 −0.0092 0.0119 | 0.60 | 3.176 | 13 |
| 24 | Cl 4 | −0.0132 −0.0092 0.0119 | 0.98 | 4.629 | 13 |
| 25 | Cl 7 | −0.0150 0.0000 −0.0133 | 0.66 | 2.960 | 13 |
| 26 | Cl 7 | −0.0000 0.0200 −0.0000 | 2.07 | 9.642 | 13 |
| 27 | Cl 7 | −0.0132 −0.0092 0.0119 | 0.83 | 3.958 | 13 |
| 28 | Cl 10 | −0.0150 0.0000 −0.0133 | 1.86 | 8.644 | 13 |
| 29 | Cl 10 | −0.0000 0.0200 −0.0000 | 0.84 | 3.817 | 13 |
| 30 | Cl 10 | −0.0132 −0.0092 0.0119 | 0.92 | 4.130 | 13 |
| 31 | Cl 16 | −0.0150 0.0000 −0.0133 | 1.61 | 7.756 | 13 |
| 32 | Cl 16 | −0.0000 0.0200 −0.0000 | 0.81 | 3.534 | 13 |
| 33 | Cl 16 | −0.0132 −0.0092 0.0119 | 0.77 | 3.993 | 13 |
| 34 | Cl 19 | −0.0150 0.0000 −0.0133 | 0.35 | 1.849 | 13 |
| 35 | Cl 19 | −0.0000 0.0200 −0.0000 | 2.05 | 10.776 | 13 |
| 36 | Cl 19 | −0.0132 −0.0092 0.0119 | 1.35 | 5.427 | 11 |
| 37 | Pd 31 | −0.0150 0.0000 −0.0133 | 3.11 | 14.662 | 11 |
| 38 | Pd 31 | −0.0000 0.0200 −0.0000 | 3.94 | 19.419 | 13 |
| 39 | Pd 31 | −0.0132 −0.0092 0.0119 | 2.27 | 11.330 | 13 |
| 40 | Sn 37 | −0.0150 0.0000 −0.0133 | 0.76 | 3.299 | 13 |
| 41 | Sn 37 | −0.0000 0.0200 −0.0000 | 0.99 | 4.494 | 11 |
| 42 | Sn 37 | −0.0132 −0.0092 0.0119 | 0.73 | 3.127 | 14 |
| 43 | Li 1 | −0.0150 0.0000 −0.0133 | 0.33 | 1.380 | 13 |
| 44 | Cl 4 | −0.0150 0.0000 −0.0133 | 0.88 | 4.059 | 13 |

## The run that the report quotes

```
DAV:   7    -0.485204295563E+03    0.57198E-04   -0.15093E-03  7552   0.198E-01    0.144E-01
DAV:   8    -0.485204190957E+03    0.10461E-03   -0.30212E-04  7520   0.107E-01    0.391E-02
DAV:   9    -0.485204135576E+03    0.55380E-04   -0.74547E-05  7016   0.829E-02    0.199E-02
DAV:  10    -0.485204102667E+03    0.32909E-04   -0.21696E-05  5608   0.339E-02    0.695E-03
DAV:  11    -0.485204093206E+03    0.94612E-05   -0.17097E-06  3056   0.212E-02    0.414E-03
DAV:  12    -0.485204083531E+03    0.96743E-05   -0.16744E-06  2880   0.171E-02    0.141E-03
DAV:  13    -0.485204083077E+03    0.45443E-06   -0.10093E-06  2560   0.183E-02
   1 F= -.48520408E+03 E0= -.48520408E+03  d E =-.251412E-20
```

```
  FREE ENERGIE OF THE ION-ELECTRON SYSTEM (eV)
  ---------------------------------------------------
  free  energy   TOTEN  =      -485.20408308 eV

  energy  without entropy=     -485.20408308  energy(sigma->0) =     -485.20408308
 POSITION                                       TOTAL-FORCE (eV/Angst)
 -----------------------------------------------------------------------------------
      4.96775      1.40667      0.01221        -0.010505      0.005533      0.015667
      9.93549     -3.71968      0.02442         0.001262      0.019684     -0.002549
      0.00000     -3.71968      0.00000         0.000033      0.013519      0.000933
      3.75951     -0.37853      3.33545        -0.001175      0.001254     -0.000201
      8.72725     -5.50487      3.34766        -0.000307      0.000829     -0.001508
      6.17598     -0.37853     -3.31103        -0.000651      0.005209     -0.001717
      3.57612     -3.02920      1.38794        -0.001155     -0.002509      0.001197
      8.54386      2.09714      1.40015        -0.000673     -0.002119     -0.000556
      5.99259     -3.02920     -5.25854        -0.000288     -0.003145     -0.000669
      6.55928     -0.07076      4.86374         0.003128     -0.000732      0.001029
      4.00801     -5.19711     -1.79495         0.014217     -0.046771     -0.001692
      8.97576     -0.07076     -1.78274         0.003393      0.000117      0.001548
     11.32712      2.09714     -1.35132         0.000188     -0.003069     -0.000937
      8.91064     -8.15555      5.29517         0.000623     -0.002861     -0.000596
      6.35937     -3.02920     -1.36353        -0.001387     -0.140010     -0.012097
      8.55562     -5.44362     -1.05406         0.003823     -0.041975     -0.001105
     13.52337     -0.31727     -1.04185        -0.001941     -0.001984      0.003759
      3.58788     -0.31727     -1.06627        -0.001746     -0.000395      0.004635
     11.14174     -2.50880     -1.54736        -0.002492      0.000558     -0.003091
      8.72526     -2.50880      5.09913        -0.002223      0.000912     -0.002878
      6.17399      2.61755     -1.55957        -0.006957     -0.165290     -0.012397
      8.34395     -5.19711     -4.82712        -0.002854     -0.000728     -0.001278
      5.92748     -5.19711      1.81937        -0.002871      0.000033     -0.001876
     10.89522     -0.07076      1.83158        -0.003235      0.000569     -0.002264
      3.76150     -7.63514      1.58399         0.004186      0.000725      0.001217
      8.72924     -2.50880      1.59620         0.002862      0.001540      0.003030
      6.17797      2.61755     -5.06250         0.002420      0.000804      0.003673
      6.34761     -0.31727      1.09069         0.001883     -0.000403     -0.004601
     11.31536     -5.44362      1.10289         0.001748     -0.001403     -0.004414
      1.37987     -5.44362      1.07848         0.002899     -0.000104     -0.006003
      6.26572     -5.35487     -1.44263        -0.006058      0.388664      0.021339
     11.23346     -0.20853     -1.43042         0.001704      0.000451      0.007261
      8.81699     -0.20853      5.21607         0.002194      0.000494      0.007003
      8.63752     -0.20853      1.47925        -0.001262     -0.001643     -0.007403
      6.08624     -5.33487     -5.17944        -0.001554      0.001096     -0.007489
      3.66977     -5.33487      1.46704        -0.002079      0.000433     -0.007377
      5.75319     -2.08260      3.15763         0.004637     -0.004350     -0.002137
     10.72093     -7.20894      3.16984        -0.001977      0.000557     -0.000126
      8.16966     -2.08260     -3.48886        -0.002202     -0.009299      0.007288
      9.15005      3.04375     -3.12100         0.003930     -0.001658     -0.000416
      6.73357     -7.20894      3.52548        -0.003669     -0.003322      0.001379
      4.18230     -2.08260     -3.13321         0.004129     -0.009211      0.006420
 -----------------------------------------------------------------------------------
    total drift:                               -0.005452      0.025077      0.007650
```

## Frequencies at the wave vectors that the supercell holds, in THz

(0.333, 0.333, 0.333): 0.97 1.02 1.20 1.35 1.48 1.61 1.68 1.90 2.03 2.15 2.29 2.48 2.55 3.01 3.07 3.39 3.52 3.76 4.01 4.08 4.19 4.46 4.62 4.99 5.32 5.51 5.66 6.13 6.37 6.59 7.02 7.09 8.35 8.51 8.84 9.09 9.72 9.92 10.01 10.03 10.09 11.70

Further known sources of error: the phonons' missing dipole–dipole term.
